# The study of a defect in HSE06 for F1-3: KTlV6Ag2Au2O18

Its self-consistent runs, the preliminary ones and those for corrections included. Energies and band edges depend on the cutoff and k-points, and different programs and functionals share no zero. A gap that is reported also takes in k-points off these meshes
| Program | Functional | Cutoff (eV) | Cell | Å³/atom | k-points | Energy (eV) | Band edges on its mesh (eV) | Pressure (GPa) | Largest force (eV/Å) |
| --- | --- | --- | --- | --- | --- | --- | --- | --- | --- |
| Our DFT code | r2scan+rvv10 | 500 | K2Tl2Ag4Au4V12O36 | 13.464 | 8 | −164522.89134 | 7.8629 9.4835 | −0.142 | 0.0741 |
| Our DFT code | r2scan+rvv10 | 500 | K2Tl2Ag4Au4V12O36 | 13.457 | 8 | −164522.89297 | 7.8683 9.4950 | 0.001 | 0.0038 |
| Our DFT code | r2scan+rvv10 | 500 | K2Tl2Ag4Au4V12O36 | 13.457 | 31 | −164522.89308 | 7.8684 9.5127 | 0.001 | 0.0037 |
| Our DFT code | r2scan (the frozen core as stored) | 500 | K2Tl2Ag4Au4V12O36 | 13.457 | 8 | −164569.80615 | 7.8856 9.5120 | 1.292 | 0.0645 |
| Our DFT code | r2scan (the frozen core as stored) | 500 | K2Tl2Ag4Au4V12O36 | 13.457 | 31 | −164569.80626 | 7.8857 9.5297 | 1.292 | 0.0645 |
| Our DFT code | r2scan (the frozen core as stored) | 500 | K2Tl2Ag4Au4V12O36 | 13.457 | 31 | −164569.80626 | 7.8857 9.5297 |  |  |
| Our DFT code | hse06 (the frozen core as stored) | 500 | K2Tl2Ag4Au4V12O36 | 13.457 | 6 | −164324.85731 | 7.4128 9.9858 |  |  |
| Our DFT code | r2scan (the frozen core as stored) | 500 | K2Tl2Ag4Au4V12O36 | 13.457 | 19 | −164569.80623 | 7.8857 9.5236 | 1.292 | 0.0645 |
| VASP | r2scan | 420 | K2Tl2Ag4Au4V12O36 | 13.457 | 19 | −906.51106 |  | 0.956 | 0.8942 |
| VASP | r2scan+rvv10 | 420 | K2Tl2Ag4Au4V12O36 | 13.457 | 19 | −892.42979 |  | −0.281 | 0.9484 |
| Our DFT code | r2scan | 500 | K2Tl2Ag4Au4V12O36 | 13.457 | 8 | −164569.79673 | 7.8872 9.5147 | 1.331 | 0.0576 |
| Our DFT code | r2scan | 500 | K2Tl2Ag4Au4V12O36 | 13.457 | 31 | −164569.79683 | 7.8872 9.5324 | 1.331 | 0.0576 |
| Our DFT code | r2scan | 500 | K2Tl2Ag4Au4V12O36 | 13.457 | 8 | −164569.79673 | 7.8872 9.5147 |  |  |
| Our DFT code | r2scan | 500 | K2Tl2Ag4Au4V12O36 | 13.457 | 19 | −164569.79681 | 7.8872 9.5263 |  |  |

Its other runs
| Program | Run | Functional | Cutoff or basis | Atoms | k-mesh | Charge | Energy (eV) | Levels round the gap (eV) |
| --- | --- | --- | --- | --- | --- | --- | --- | --- |
| VASP | supercell | pbesol | 300 eV | 120 | one point |  | −889.17713 | 2.444 2.477 3.872 3.905 |
| VASP | supercell | pbesol | 300 eV | 121 | one point | +1 | −896.47167 | 2.582 2.654 4.016 4.037 |
| VASP | supercell | pbesol | 300 eV | 121 | one point | +1 | −896.46682 | 2.584 2.653 4.016 4.040 |
| VASP | supercell | pbesol | 300 eV | 121 | one point | -1 | −888.35225 | 2.676 4.093 4.109 4.139 |
| VASP | supercell | pbesol | 300 eV | 121 | one point | -1 | −888.35093 | 2.680 4.092 4.108 4.139 |
| VASP | supercell | pbesol | 300 eV | 121 | one point |  | −892.45198 | 2.667 4.024 4.052 4.072; 2.616 2.674 4.102 4.113 |
| VASP | supercell | r2scan+rvv10 | 420 eV | 120 | one point |  | −1785.08906 | 2.167 2.194 3.796 3.837 |
| VASP | supercell | r2scan+rvv10 | 420 eV | 121 | one point | +1 | −1842.68836 | 2.345 2.416 3.981 4.010 |
| VASP | supercell distorted for a carrier | pbesol | 300 eV | 121 | one point | +1 | −896.33088 | 2.531 2.655 3.786 3.924 |
| VASP | supercell distorted for a carrier | pbesol | 300 eV | 121 | one point | +1 | −896.28251 | 2.593 2.668 3.834 3.982 |
| VASP | supercell distorted for a carrier | pbesol | 300 eV | 121 | one point | +1 | −896.27829 | 2.592 2.643 3.706 3.995 |
| VASP | supercell distorted for a carrier | pbesol | 300 eV | 121 | one point | +1 | −896.29162 | 2.520 2.657 3.740 3.885 |
| VASP | supercell distorted for a carrier | r2scan+rvv10 | 420 eV | 121 | one point | +1 | −1842.42454 | 2.351 2.395 3.558 3.939 |
| VASP | supercell distorted for a carrier | r2scan+rvv10 | 420 eV | 121 | one point | +1 | −1842.51875 | 2.266 2.421 3.678 3.823 |
| VASP | supercell | pbesol | 300 eV | 121 | one point | +1 | −896.47266 | 2.583 2.653 4.015 4.034 |
| VASP | supercell | pbesol | 300 eV | 121 | one point | +1 | −896.47272 | 2.584 2.650 4.013 4.036 |
| VASP | supercell | hse06 | 420 eV | 121 | one point | +1 | −1051.02089 | 1.918 1.964 4.371 4.403 |
| VASP | supercell | hse06 | 420 eV | 120 | one point |  | −1044.43253 | 1.707 1.736 4.191 4.228 |
| VASP | supercell | hse06 | 420 eV | 121 | one point |  | −1047.43413 | 1.993 2.832 4.349 4.394; 1.938 2.057 4.353 4.398 |
